# An interface by DFT for S4: Sr2HSN

Its self-consistent runs, the preliminary ones and those for corrections included. Energies and band edges depend on the cutoff and k-points, and different programs and functionals share no zero. A gap that is reported also takes in k-points off these meshes
| Program | Functional | Cutoff (eV) | Cell | Å³/atom | k-points | Energy (eV) | Band edges on its mesh (eV) | Pressure (GPa) | Largest force (eV/Å) |
| --- | --- | --- | --- | --- | --- | --- | --- | --- | --- |
| Our DFT code | r2scan | 500 | Sr4N2H2S2 | 19.283 | 16 | −16848.31684 | 6.2751 9.1963 | 0.491 | 0.0985 |
| Our DFT code | r2scan | 500 | Sr4N2H2S2 | 19.489 | 16 | −16848.32259 | 6.1746 9.0942 | −0.002 | 0.0047 |
| Our DFT code | r2scan | 500 | Sr4N2H2S2 | 19.489 | 45 | −16848.32324 | 6.1746 9.0942 | −0.002 | 0.0056 |
| Our DFT code | r2scan | 500 | Al1 | 16.241 | 29 | −540.40085 |  | −1.477 | 0.0000 |
| Our DFT code | r2scan | 500 | Al1 | 15.900 | 172 | −540.41241 |  | −0.013 | 0.0000 |
| Our DFT code | r2scan | 500 | Al1 | 15.911 | 364 | −540.41004 |  | −0.000 | 0.0000 |
| Our DFT code | r2scan | 500 | H8Sr16S8N8 | 42.099 | 4 | −67389.79422 | 0.9409 3.3889 | −0.538 | 0.0210 |
| Our DFT code | r2scan | 500 | H8Sr16S8N8 | 42.099 | 6 | −67389.80950 | 0.9402 3.3887 | −0.542 | 0.0204 |
| Our DFT code | r2scan | 500 | Sr4N2H2S2 | 19.489 | 30 | −16848.32255 | 6.1747 9.0942 | −0.001 | 0.0051 |
| Our DFT code | r2scan | 500 | Al6 | 31.751 | 28 | −3241.40168 |  | −0.643 | 0.0028 |
| Our DFT code | r2scan | 500 | Al6 | 31.751 | 66 | −3241.39615 |  | −0.659 | 0.1740 |
| Our DFT code | r2scan | 500 | Al1 | 15.911 | 3471 | −540.41073 |  | 0.032 | 0.0000 |
| Our DFT code | r2scan | 500 | Al6 | 34.127 | 49 | −3241.10870 |  | −2.436 | 0.0078 |
| Our DFT code | r2scan | 500 | H8Sr16S8N8Al48 | 29.459 | 8 | −93321.00059 |  | −1.466 | 0.1430 |
| Our DFT code | r2scan | 500 | H8Sr16S8N8Al48 | 29.459 | 21 | −93320.95062 |  | −1.442 | 0.1425 |
| Our DFT code | r2scan | 500 | H8Sr16S8N8 | 64.810 | 15 | −67389.81295 | −0.6895 1.7625 | −0.352 | 0.0211 |
| Our DFT code | r2scan | 500 | Al48 | 54.009 | 15 | −25929.04418 |  | −1.581 | 0.0198 |
